# A search for spin spirals for S102: CuBPbBr7

Its self-consistent runs, the preliminary ones and those for corrections included. Energies and band edges depend on the program, functional, cutoff and k-points. A gap that is reported also takes in k-points off these meshes. This build of our DFT code has its own zero of energy, so its totals and levels can't be compared with an earlier build's, and its gaps can differ too
| Program | Functional | Cutoff (eV) | Cell | Å³/atom | k-points | Energy (eV) | Band edges on its mesh (eV) | Pressure (GPa) | Largest force (eV/Å) |
| --- | --- | --- | --- | --- | --- | --- | --- | --- | --- |
| Our DFT code | r2scan+rvv10 (spin) | 500 | Pb2Cu2B2Br14 | 27.839 | 50 | −41.31815 | −7.3975 −6.5992 | −0.107 | 0.0878 |
| Our DFT code | r2scan+rvv10 (spin) | 500 | Pb4Cu4B4Br28 | 27.839 | 26 | −82.64186 | −7.4371 −6.5871 | −0.111 | 0.0904 |
| Our DFT code | r2scan+rvv10 (spin) | 500 | Pb4Cu4B4Br28 | 27.839 | 26 | −82.63524 | −7.3468 −6.6007 | −0.101 | 0.0246 |
| Our DFT code | r2scan+rvv10 (spin) | 500 | Pb4Cu4B4Br28 | 27.839 | 31 | −82.62313 | −7.3720 −6.7186 | −0.094 | 0.0242 |
| Our DFT code | r2scan+rvv10 (spin) | 500 | Pb4Cu4B4Br28 | 27.839 | 26 | −82.63668 | −7.4069 −6.5928 | −0.108 | 0.0928 |
| Our DFT code | r2scan+rvv10 (spin) | 500 | Pb4Cu4B4Br28 | 27.839 | 31 | −82.62946 | −7.3728 −6.6554 | −0.103 | 0.0915 |
| Our DFT code | r2scan+rvv10 (spin) | 500 | Pb4Cu4B4Br28 | 27.839 | 26 | −82.64657 | −7.3974 −6.5928 | −0.106 | 0.0245 |
| Our DFT code | r2scan+rvv10 (spin) | 500 | Pb4Cu4B4Br28 | 27.839 | 28 | −82.63643 | −7.4008 −6.6029 | −0.107 | 0.0928 |
| Our DFT code | r2scan+rvv10 (spin) | 500 | Pb2Cu2B2Br14 | 27.839 | 50 | −41.30879 | −7.3167 −6.7490 | −0.089 | 0.0240 |
| Our DFT code | r2scan+rvv10 (spin) | 500 | Pb4Cu4B4Br28 | 27.839 | 26 | −82.61758 | −7.3167 −6.7509 | −0.089 | 0.0240 |
| Our DFT code | r2scan+rvv10 (spin) | 500 | Pb4Cu4B4Br28 | 27.839 | 31 | −82.61758 | −7.3265 −6.7541 | −0.089 | 0.0240 |
| Our DFT code | r2scan+rvv10 (spin) | 500 | Pb4Cu4B4Br28 | 27.839 | 26 | −82.61758 | −7.3167 −6.7379 | −0.089 | 0.0240 |
| Our DFT code | r2scan+rvv10 (spin) | 500 | Pb4Cu4B4Br28 | 27.839 | 28 | −82.61758 | −7.3167 −6.7509 | −0.089 | 0.0240 |
| Our DFT code | r2scan+rvv10 (spin) | 500 | Pb4Cu4B4Br28 | 27.839 | 28 | −82.64679 | −7.4156 −6.5878 | −0.107 | 0.0244 |
| Our DFT code | r2scan+rvv10 (spin) | 500 | Pb2Cu2B2Br14 | 27.839 | 52 | −41.31815 | −7.3975 −6.5992 | −0.107 | 0.0878 |
| Our DFT code | r2scan+rvv10 (spin) | 500 | Pb4Cu4B4Br28 | 27.839 | 31 | −82.62920 | −7.3834 −6.6504 | −0.103 | 0.0915 |
| Our DFT code | r2scan+rvv10 (spin) | 500 | Pb2Cu2B2Br14 | 27.839 | 62 | −41.31815 | −7.4166 −6.5992 | −0.107 | 0.0878 |
| Our DFT code | r2scan+rvv10 (spin) | 500 | Pb4Cu4B4Br28 | 27.839 | 26 | −82.63555 | −7.3508 −6.6086 | −0.101 | 0.0245 |
| Our DFT code | r2scan+rvv10 (spin) | 500 | Pb2Cu2B2Br14 | 27.839 | 50 | −41.31815 | −7.4107 −6.5888 | −0.107 | 0.0878 |
| Our DFT code | r2scan+rvv10 (spin) | 500 | Pb4Cu4B4Br28 | 27.839 | 26 | −82.64151 | −7.4340 −6.6064 | −0.110 | 0.0905 |
